# A search for the first reaction for S4: Y2V4Cu3O16

Its self-consistent runs, the preliminary ones and those for corrections included. Energies and band edges depend on the cutoff and k-points, and different programs and functionals share no zero
| Program | Functional | Cutoff (eV) | Cell | Å³/atom | k-points | Energy (eV) | Pressure (GPa) | Largest force (eV/Å) |
| --- | --- | --- | --- | --- | --- | --- | --- | --- |
| VASP | r2scan+rvv10 (spin) | 500 | Cu2O2 | 10.677 | 42 | −35.73753 |  | 0.0055 |
| VASP | r2scan+rvv10 (spin) | 600 | Cu2O2 | 10.638 | 57 | −35.72753 | −0.049 | 0.0028 |
| VASP | r2scan+rvv10 | 500 | Cu2O2 | 10.638 | 86 | −35.61277 |  | 0.0047 |
| VASP | r2scan+rvv10 (spin) | 500 | Cu2O2 | 10.638 | 86 | −35.73979 |  | 0.0046 |
| VASP | r2scan+rvv10 (spin) | 500 | Cu2O2 | 10.638 | 86 | −35.78829 |  | 0.0045 |
| VASP | r2scan+rvv10 (spin) | 500 | Cu4O4 | 10.638 | 48 | −71.57899 |  | 0.0021 |
| VASP | r2scan+rvv10 (spin) | 500 | Cu4O4 | 10.638 | 48 | −71.57279 |  | 0.0023 |
| VASP | r2scan+rvv10 (spin) | 500 | Cu4O4 | 10.638 | 50 | −71.60525 |  | 0.1669 |
| VASP | r2scan+rvv10 (spin) | 500 | Cu2O2 | 10.638 | 95 | −35.73916 |  | 0.0037 |
| VASP | r2scan+rvv10 (spin) | 500 | Cu8O8 | 10.638 | 24 | −143.19532 |  | 0.0030 |
| VASP | r2scan+rvv10 (spin) | 500 | Cu4O4 | 10.638 | 44 | −71.63943 |  | 0.0031 |
| VASP | r2scan+rvv10 (spin) | 500 | Cu2O2 | 10.638 | 88 | −35.73871 |  | 0.0046 |
| VASP | r2scan+rvv10 (spin) | 600 | Cu4O4 | 10.656 | 21 | −71.61366 | 0.122 | 0.0061 |
| VASP | r2scan+rvv10 | 600 | Cu2O2 | 10.624 | 57 | −35.60777 | −0.077 | 0.0116 |
| VASP | r2scan+rvv10 (spin) | 600 | Cu4O4 | 10.656 | 58 | −71.61345 | −0.018 | 0.0073 |
| VASP | r2scan+rvv10 | 600 | Cu2O2 | 10.624 | 728 | −35.60752 | −0.065 | 0.0120 |
| VASP | r2scan+rvv10 (spin) | 500 | V2Cu1O6 | 10.893 | 31 | −96.20524 |  | 0.5282 |
| VASP | r2scan+rvv10 (spin) | 600 | V2Cu1O6 | 10.672 | 31 | −96.25781 | 0.055 | 0.0121 |
| VASP | r2scan+rvv10 (spin) | 600 | V2Cu1O6 | 10.672 | 148 | −96.25689 | 0.230 | 0.0130 |
| VASP | r2scan+rvv10 | 500 | V2Cu1O6 | 10.672 | 58 | −95.91128 |  | 0.3575 |
| VASP | r2scan+rvv10 (spin) | 500 | V2Cu1O6 | 10.672 | 58 | −96.22367 |  | 0.0237 |
| VASP | r2scan+rvv10 (spin) | 500 | V4Cu2O12 | 10.672 | 30 | −192.45794 |  | 0.0429 |
| VASP | r2scan+rvv10 (spin) | 500 | V4Cu2O12 | 10.672 | 31 | −192.47179 |  | 0.0432 |
| VASP | r2scan+rvv10 (spin) | 500 | V2Cu1O6 | 10.672 | 61 | −96.22383 |  | 0.0233 |
| VASP | r2scan+rvv10 (spin) | 600 | V4Cu2O12 | 10.672 | 62 | −192.53387 | 0.182 | 0.0554 |
| VASP | r2scan+rvv10 (spin) | 500 | Y2V2O8 | 13.346 | 6 | −157.86786 |  | 0.3631 |
| VASP | r2scan+rvv10 | 600 | Y2V2O8 | 13.202 | 6 | −157.92744 | −0.008 | 0.0101 |
| VASP | r2scan+rvv10 | 600 | Y2V2O8 | 13.202 | 18 | −157.92775 | 0.026 | 0.0113 |
| VASP | r2scan+rvv10 (spin) | 500 | Mg4O8 | 9.434 | 8 | −85.56784 |  | 0.1088 |
| VASP | r2scan+rvv10 | 600 | Mg4O8 | 9.289 | 6 | −85.58660 | 0.085 | 0.0065 |
| VASP | r2scan+rvv10 | 600 | Mg4O8 | 9.289 | 22 | −85.58614 | 0.089 | 0.0067 |
| VASP | r2scan+rvv10 (spin) | 500 | Mg1O1 | 9.263 | 16 | −15.89598 |  | 0.0000 |
| VASP | r2scan+rvv10 | 600 | Mg1O1 | 9.173 | 16 | −15.89379 | 0.041 | 0.0000 |
| VASP | r2scan+rvv10 | 600 | Mg1O1 | 9.173 | 47 | −15.89402 | 0.042 | 0.0000 |
| VASP | r2scan+rvv10 (spin) | 500 | Mg12O12 | 9.341 | 7 | −189.66485 |  | 0.0317 |
| VASP | r2scan+rvv10 | 600 | Mg12O12 | 9.227 | 6 | −189.64492 | 0.024 | 0.0032 |
| VASP | r2scan+rvv10 | 600 | Mg12O12 | 9.227 | 14 | −189.64770 | 0.016 | 0.0028 |
| VASP | r2scan+rvv10 (spin) | 500 | Mg8O8 | 9.372 | 8 | −126.07959 |  | 0.0653 |
| VASP | r2scan+rvv10 | 600 | Mg8O8 | 9.251 | 8 | −126.07333 | 0.035 | 0.0068 |
| VASP | r2scan+rvv10 | 600 | Mg8O8 | 9.251 | 21 | −126.07379 | 0.041 | 0.0067 |
| VASP | r2scan+rvv10 (spin) | 500 | Mg8V8O28 | 12.133 | 6 | −443.95946 |  | 0.6945 |
| VASP | r2scan+rvv10 | 600 | Mg8V8O28 | 11.518 | 4 | −444.60542 | 0.011 | 0.0061 |
| VASP | r2scan+rvv10 | 600 | Mg8V8O28 | 11.518 | 17 | −444.60675 | 0.027 | 0.0081 |
| VASP | r2scan+rvv10 (spin) | 500 | Mg6V4O16 | 11.033 | 8 | −254.75116 |  | 0.3213 |
| VASP | r2scan+rvv10 | 600 | Mg6V4O16 | 10.848 | 8 | −254.87881 | −0.074 | 0.0224 |
| VASP | r2scan+rvv10 | 600 | Mg6V4O16 | 10.848 | 18 | −254.87873 | −0.057 | 0.0224 |
| VASP | r2scan+rvv10 (spin) | 500 | Mg4V8O24 | 10.100 | 8 | −378.61983 |  | 0.4796 |
| VASP | r2scan+rvv10 | 600 | Mg4V8O24 | 9.936 | 6 | −378.84864 | −0.091 | 0.0370 |
| VASP | r2scan+rvv10 | 600 | Mg4V8O24 | 9.936 | 18 | −378.84917 | −0.049 | 0.0367 |
| VASP | r2scan+rvv10 (spin) | 500 | Cu2O2 | 10.639 | 27 | −35.74220 |  | 0.0000 |
| VASP | r2scan+rvv10 (spin) | 600 | Cu2O2 | 10.641 | 42 | −35.72756 | 0.001 | 0.0000 |
| VASP | r2scan+rvv10 | 500 | Cu2O2 | 10.641 | 62 | −35.61376 |  | 0.0000 |
| VASP | r2scan+rvv10 (spin) | 500 | Cu2O2 | 10.641 | 62 | −35.74089 |  | 0.0000 |
| VASP | r2scan+rvv10 (spin) | 500 | Cu2O2 | 10.641 | 62 | −35.78936 |  | 0.0000 |
| VASP | r2scan+rvv10 (spin) | 500 | Cu4O4 | 10.641 | 36 | −71.57481 |  | 0.0000 |
| VASP | r2scan+rvv10 (spin) | 500 | Cu4O4 | 10.641 | 48 | −71.60812 |  | 0.1668 |
| VASP | r2scan+rvv10 (spin) | 500 | Cu2O2 | 10.641 | 80 | −35.74063 |  | 0.0000 |
| VASP | r2scan+rvv10 (spin) | 500 | Cu4O4 | 10.641 | 32 | −71.64000 |  | 0.0002 |
| VASP | r2scan+rvv10 (spin) | 500 | Cu2O2 | 10.641 | 64 | −35.73967 |  | 0.0000 |
| VASP | r2scan+rvv10 (spin) | 500 | Cu8O8 | 10.641 | 18 | −143.19513 |  | 0.0000 |
| VASP | r2scan+rvv10 (spin) | 600 | Cu4O4 | 10.657 | 17 | −71.61222 | −0.003 | 0.0031 |
| VASP | r2scan+rvv10 | 600 | Cu2O2 | 10.623 | 42 | −35.60782 | −0.082 | 0.0000 |
| VASP | r2scan+rvv10 | 600 | Cu2O2 | 10.623 | 392 | −35.60747 | −0.024 | 0.0000 |
| VASP | r2scan+rvv10 (spin) | 500 | Cu4V4O14 | 12.709 | 9 | −227.89477 |  | 0.4914 |
| VASP | r2scan+rvv10 (spin) | 600 | Cu4V4O14 | 12.540 | 9 | −227.99873 | −0.026 | 0.0312 |
| VASP | r2scan+rvv10 (spin) | 600 | Cu4V4O14 | 12.540 | 27 | −227.99927 | −0.055 | 0.0322 |
| VASP | r2scan+rvv10 | 500 | Cu4V4O14 | 12.540 | 15 | −226.76492 |  | 0.4857 |
| VASP | r2scan+rvv10 (spin) | 500 | Cu4V4O14 | 12.540 | 15 | −227.95220 |  | 0.0295 |
| VASP | r2scan+rvv10 (spin) | 500 | Cu4V4O14 | 12.540 | 15 | −227.99038 |  | 0.0937 |
| VASP | r2scan+rvv10 (spin) | 500 | Cu4V4O14 | 12.540 | 15 | −227.97815 |  | 0.0517 |
| VASP | r2scan+rvv10 (spin) | 500 | Cu4V4O14 | 12.540 | 15 | −227.95962 |  | 0.1021 |
| VASP | r2scan+rvv10 (spin) | 600 | Cu4V4O14 | 12.540 | 26 | −228.03713 | −0.097 | 0.1009 |
